# A search for the first reaction for S2: TlPPo3

Its self-consistent runs, the preliminary ones and those for corrections included. Energies and band edges depend on the program, functional, cutoff and k-points. VASP's pressures are less well converged than its energies
| Program | Functional | Cutoff (eV) | Cell | Å³/atom | k-points | Energy (eV) | Pressure (GPa) | Largest force (eV/Å) |
| --- | --- | --- | --- | --- | --- | --- | --- | --- |
| VASP | r2scan+rvv10 (spin) | 500 | Po3 | 38.978 | 9 | −176.42415 |  | 0.1847 |
| VASP | r2scan+rvv10 | 600 | Po3 | 37.831 | 9 | −176.47221 | −0.032 | 0.0028 |
| VASP | r2scan+rvv10 | 600 | Po3 | 37.831 | 31 | −176.51426 | −0.192 | 0.0211 |
| VASP | r2scan+rvv10 (spin) | 500 | Tl8Po8 | 36.729 | 6 | −894.48234 |  | 0.0911 |
| VASP | r2scan+rvv10 | 600 | Tl8Po8 | 35.153 | 6 | −894.75648 | 0.026 | 0.0119 |
| VASP | r2scan+rvv10 | 600 | Tl8Po8 | 35.153 | 9 | −894.60685 | 0.101 | 0.0178 |
| VASP | r2scan+rvv10 | 600 | Tl8Po8 | 35.153 | 15 | −894.77607 | −0.004 | 0.0655 |
| VASP | r2scan+rvv10 | 600 | Tl8Po8 | 34.894 | 15 | −894.88982 | −0.040 | 0.0138 |
| VASP | r2scan+rvv10 (spin) | 500 | Tl32Po32 | 34.087 | 2 | −3579.14635 |  | 0.5466 |
| VASP | r2scan+rvv10 | 600 | Tl32Po32 | 34.965 | 2 | −3580.08646 | −0.010 | 0.0273 |
| VASP | r2scan+rvv10 | 600 | Tl32Po32 | 34.965 | 6 | −3579.35481 | 0.087 | 0.2055 |
| VASP | r2scan+rvv10 | 600 | Tl32Po32 | 34.965 | 11 | −3579.33018 | 0.112 | 0.1531 |
| VASP | r2scan+rvv10 (spin) | 500 | Po18Tl6 | 37.579 | 5 | −1375.94701 |  | 0.2414 |
| VASP | r2scan+rvv10 | 600 | Po18Tl6 | 36.644 | 6 | −1376.40906 | 0.008 | 0.0216 |
| VASP | r2scan+rvv10 | 600 | Po18Tl6 | 36.644 | 20 | −1375.88115 | 0.282 | 0.1108 |
| VASP | r2scan+rvv10 | 600 | Po18Tl6 | 36.923 | 20 | −1375.96107 | −0.038 | 0.0260 |
| VASP | r2scan+rvv10 (spin) | 500 | Pb1Po1 | 36.996 | 8 | −115.04552 |  | 0.0000 |
| VASP | r2scan+rvv10 | 600 | Pb1Po1 | 36.261 | 8 | −115.05698 | −0.014 | 0.0000 |
| VASP | r2scan+rvv10 | 600 | Pb1Po1 | 36.261 | 20 | −115.06337 | 0.033 | 0.0000 |
| VASP | r2scan+rvv10 (spin) | 500 | P4Pb4Po12 | 35.719 | 5 | −963.75346 |  | 0.4788 |
| VASP | r2scan+rvv10 | 600 | P4Pb4Po12 | 33.878 | 5 | −964.10580 | 0.012 | 0.0315 |
| VASP | r2scan+rvv10 | 600 | P4Pb4Po12 | 33.878 | 14 | −964.13580 | 0.001 | 0.0423 |
| VASP | r2scan+rvv10 (spin) | 500 | Tl8Po6Pb2 | 35.820 | 4 | −889.64153 |  | 0.0749 |
| VASP | r2scan+rvv10 | 600 | Tl8Po6Pb2 | 33.674 | 4 | −889.88149 | −0.028 | 0.0067 |
| VASP | r2scan+rvv10 | 600 | Tl8Po6Pb2 | 33.831 | 5 | −889.58813 | 0.052 | 0.0316 |
| VASP | r2scan+rvv10 | 600 | Tl8Po6Pb2 | 33.831 | 18 | −889.76023 | −0.009 | 0.0417 |
| VASP | r2scan+rvv10 (spin) | 500 | Pb1Po3 | 37.332 | 9 | −232.43218 |  | 0.0000 |
| VASP | r2scan+rvv10 | 600 | Pb1Po3 | 36.659 | 15 | −232.56934 | −0.038 | 0.0000 |
| VASP | r2scan+rvv10 | 600 | Pb1Po3 | 36.659 | 90 | −232.59756 | −0.094 | 0.0000 |
| VASP | r2scan+rvv10 | 600 | Pb1Po3 | 36.548 | 90 | −232.62527 | −0.019 | 0.0000 |
| VASP | r2scan+rvv10 (spin) | 500 | Tl9Po6Pb1 | 35.494 | 4 | −886.36288 |  | 0.1639 |
| VASP | r2scan+rvv10 | 600 | Tl9Po6Pb1 | 33.575 | 5 | −886.37574 | 0.042 | 0.0312 |
| VASP | r2scan+rvv10 | 600 | Tl9Po6Pb1 | 33.575 | 20 | −886.41458 | 0.030 | 0.0396 |
| VASP | r2scan+rvv10 (spin) | 500 | Tl8Po20 | 39.662 | 4 | −1598.69313 |  | 0.2154 |
| VASP | r2scan+rvv10 | 600 | Tl8Po20 | 38.019 | 4 | −1599.28463 | −0.014 | 0.0174 |
| VASP | r2scan+rvv10 | 600 | Tl8Po20 | 38.052 | 4 | −1599.28556 | −0.022 | 0.0192 |
| VASP | r2scan+rvv10 | 600 | Tl8Po20 | 38.052 | 10 | −1599.32066 | −0.021 | 0.0332 |
| VASP | r2scan+rvv10 (spin) | 500 | Tl4P56Pb4 | 23.163 | 4 | −928.38173 |  | 0.6085 |
| VASP | r2scan+rvv10 | 600 | Tl4P56Pb4 | 22.931 | 5 | −929.23192 | −0.001 | 0.0228 |
| VASP | r2scan+rvv10 | 600 | Tl4P56Pb4 | 22.931 | 8 | −929.32248 | 0.013 | 0.0997 |
| VASP | r2scan+rvv10 | 600 | Tl4P56Pb4 | 22.931 | 12 | −929.33746 | 0.007 | 0.0810 |
| VASP | r2scan+rvv10 (spin) | 500 | Tl1Po5Pb4 | 37.174 | 6 | −571.76143 |  | 0.0606 |
| VASP | r2scan+rvv10 | 600 | Tl1Po5Pb4 | 35.900 | 6 | −571.85831 | 0.009 | 0.0022 |
| VASP | r2scan+rvv10 | 600 | Tl1Po5Pb4 | 35.900 | 22 | −571.83993 | 0.133 | 0.1628 |
| VASP | r2scan+rvv10 (spin) | 500 | Tl4Po2 | 35.729 | 8 | −329.39398 |  | 0.0000 |
| VASP | r2scan+rvv10 | 600 | Tl4Po2 | 33.959 | 8 | −329.45709 | −0.004 | 0.0000 |
| VASP | r2scan+rvv10 | 600 | Tl4Po2 | 33.856 | 8 | −329.45595 | −0.003 | 0.0000 |
| VASP | r2scan+rvv10 | 600 | Tl4Po2 | 33.856 | 32 | −329.47514 | 0.005 | 0.0000 |
| VASP | r2scan+rvv10 (spin) | 500 | Tl2Po2Pb1 | 40.113 | 9 | −279.57926 |  | 0.1073 |
| VASP | r2scan+rvv10 | 600 | Tl2Po2Pb1 | 37.440 | 8 | −279.76458 | 0.041 | 0.0044 |
| VASP | r2scan+rvv10 | 600 | Tl2Po2Pb1 | 37.509 | 12 | −279.67135 | −0.029 | 0.0099 |
| VASP | r2scan+rvv10 | 600 | Tl2Po2Pb1 | 37.509 | 36 | −279.65303 | 0.026 | 0.0710 |
| VASP | r2scan+rvv10 (spin) | 500 | Pb5Tl1Po6 | 37.276 | 8 | −686.65955 |  | 0.0651 |
| VASP | r2scan+rvv10 | 600 | Pb5Tl1Po6 | 36.176 | 10 | −686.81079 | −0.037 | 0.0198 |
| VASP | r2scan+rvv10 | 600 | Pb5Tl1Po6 | 36.176 | 39 | −686.82601 | −0.052 | 0.0301 |
| VASP | r2scan+rvv10 (spin) | 500 | Po8Pb3 | 37.263 | 4 | −638.69992 |  | 0.2983 |
| VASP | r2scan+rvv10 (spin) | 600 | Po8Pb3 | 36.263 | 5 | −638.74101 | 0.031 | 0.0100 |
| VASP | r2scan+rvv10 (spin) | 600 | Po8Pb3 | 36.309 | 5 | −638.74058 | −0.058 | 0.0224 |
| VASP | r2scan+rvv10 | 600 | Po8Pb3 | 36.272 | 5 | −638.74080 | −0.011 | 0.0087 |
| VASP | r2scan+rvv10 | 600 | Po8Pb3 | 36.272 | 21 | −638.66480 | 0.097 | 0.1005 |
| VASP | r2scan+rvv10 (spin) | 500 | Po4Tl2 | 41.460 | 8 | −340.41643 |  | 0.0807 |
| VASP | r2scan+rvv10 (spin) | 600 | Po4Tl2 | 39.755 | 11 | −341.16023 | −0.023 | 0.0054 |
| VASP | r2scan+rvv10 (spin) | 600 | Po4Tl2 | 39.799 | 11 | −341.16024 | −0.029 | 0.0068 |
| VASP | r2scan+rvv10 | 600 | Po4Tl2 | 39.755 | 47 | −340.93889 | 0.061 | 0.0250 |
